# Thermoelectric transport: AgB3PbF12, polymorph S14

The nominal charges in AgB3PbF12 are Ag +1, B +3, Pb +2 and F -1.

Seebeck coefficient from the bands alone at 300 K, by net doping, for S14 with a gap of 9.38 eV, in μV/K (VASP, r²SCAN without spin–orbit coupling; BoltzTraP2; ± is the largest change with a tenth of the k-points left out)
| State | Carriers | 10¹⁸ per cm³ | 10¹⁹ | 10²⁰ | 10¹⁹, with the rate following the density of states |
| --- | --- | --- | --- | --- | --- |
| S14 | holes (too heavy for band transport) | +753 | +554 ± 1 | +355 | +522 |
| S14 | electrons | −669 | −471 ± 5 | −277 | −410 |

No power factor or zT
Neither is given for holes and electrons, since their scattering wasn't calculated.
